# A search for the first reaction for S6: K2Tl2Ag2Sn9Au3Cl27

Its self-consistent runs, the preliminary ones and those for corrections included. Energies and band edges depend on the cutoff and k-points, and different programs and functionals share no zero
| Program | Functional | Cutoff (eV) | Cell | Å³/atom | k-points | Energy (eV) | Pressure (GPa) | Largest force (eV/Å) |
| --- | --- | --- | --- | --- | --- | --- | --- | --- |
| VASP | r2scan+rvv10 (spin) | 500 | Ag1Au3 | 17.686 | 10 | −167.12751 |  | 0.0000 |
| VASP | r2scan+rvv10 | 600 | Ag1Au3 | 17.173 | 10 | −167.26592 | −0.050 | 0.0000 |
| VASP | r2scan+rvv10 (spin) | 500 | Ag1Au3 | 17.173 | 28 | −167.25252 |  | 0.0000 |
| VASP | r2scan+rvv10 | 500 | Ag1Au3 | 17.173 | 28 | −167.25252 |  | 0.0000 |
| VASP | r2scan+rvv10 | 600 | Ag1Au3 | 17.173 | 70 | −167.28476 | −0.105 | 0.0000 |
| VASP | r2scan+rvv10 (spin) | 500 | Ag1Cl1 | 21.444 | 10 | −25.80402 |  | 0.0000 |
| VASP | r2scan+rvv10 | 600 | Ag1Cl1 | 20.829 | 8 | −25.82017 | 0.023 | 0.0000 |
| VASP | r2scan+rvv10 | 600 | Ag1Cl1 | 20.829 | 29 | −25.83056 | 0.046 | 0.0000 |
| VASP | r2scan+rvv10 (spin) | 500 | Sn4Cl8 | 27.847 | 8 | −157.57298 |  | 0.0579 |
| VASP | r2scan+rvv10 | 600 | Sn4Cl8 | 26.199 | 6 | −157.63218 | 0.082 | 0.0134 |
| VASP | r2scan+rvv10 | 600 | Sn4Cl8 | 26.199 | 20 | −157.66747 | 0.084 | 0.0335 |
| VASP | r2scan+rvv10 (spin) | 500 | K4Sn2Cl12 | 28.608 | 6 | −182.03027 |  | 0.0169 |
| VASP | r2scan+rvv10 | 600 | K4Sn2Cl12 | 26.981 | 5 | −182.13282 | 0.062 | 0.0134 |
| VASP | r2scan+rvv10 | 600 | K4Sn2Cl12 | 26.981 | 18 | −182.13374 | 0.131 | 0.0120 |
| VASP | r2scan+rvv10 (spin) | 500 | Tl2Sn1Cl6 | 27.966 | 4 | −175.57515 |  | 0.0489 |
| VASP | r2scan+rvv10 | 600 | Tl2Sn1Cl6 | 26.741 | 3 | −175.62419 | 0.006 | 0.0016 |
| VASP | r2scan+rvv10 | 600 | Tl2Sn1Cl6 | 26.741 | 10 | −175.62311 | 0.056 | 0.0001 |
| VASP | r2scan+rvv10 (spin) | 500 | Ag1Au7 | 17.760 | 8 | −364.59059 |  | 0.0000 |
| VASP | r2scan+rvv10 | 600 | Ag1Au7 | 17.318 | 8 | −364.68703 | −0.033 | 0.0000 |
| VASP | r2scan+rvv10 (spin) | 500 | Ag1Au7 | 17.318 | 16 | −364.86104 |  | 0.0000 |
| VASP | r2scan+rvv10 | 500 | Ag1Au7 | 17.318 | 16 | −364.86104 |  | 0.0000 |
| VASP | r2scan+rvv10 | 600 | Ag1Au7 | 17.318 | 20 | −364.96500 | −0.861 | 0.0000 |
| VASP | r2scan+rvv10 (spin) | 500 | Sn2O4 | 12.091 | 15 | −83.33456 |  | 0.0493 |
| VASP | r2scan+rvv10 | 600 | Sn2O4 | 12.034 | 12 | −83.33603 | −0.226 | 0.0032 |
| VASP | r2scan+rvv10 | 600 | Sn2O4 | 12.034 | 42 | −83.34061 | −0.148 | 0.0051 |
| VASP | r2scan+rvv10 (spin) | 500 | Ag4Cl12Sn2 | 26.693 | 8 | −209.73834 |  | 0.0753 |
| VASP | r2scan+rvv10 | 600 | Ag4Cl12Sn2 | 24.931 | 5 | −209.98858 | 0.013 | 0.0105 |
| VASP | r2scan+rvv10 | 600 | Ag4Cl12Sn2 | 24.931 | 16 | −209.99025 | 0.076 | 0.0123 |
| VASP | r2scan+rvv10 (spin) | 500 | Sn4Cl16 | 35.209 | 6 | −212.02109 |  | 0.0291 |
| VASP | r2scan+rvv10 | 600 | Sn4Cl16 | 29.898 | 4 | −212.37553 | −0.000 | 0.0063 |
| VASP | r2scan+rvv10 | 600 | Sn4Cl16 | 29.723 | 5 | −212.38293 | 0.001 | 0.0054 |
| VASP | r2scan+rvv10 | 600 | Sn4Cl16 | 29.723 | 14 | −212.38514 | 0.074 | 0.0027 |
